# A comparison of methods: Na2Li3In2Cu3Ag2Sn4S2O12 (part 1 of 2)

The nominal charges in Na2Li3In2Cu3Ag2Sn4S2O12 are Na +1, Li +1, In +1, Cu +1, Ag +1, Sn +4, S -2 and O -2.

VASP's OUTCAR for polymorph S1, relaxed in r2SCAN+D3(BJ)
  FREE ENERGIE OF THE ION-ELECTRON SYSTEM (eV)
  ---------------------------------------------------
  free  energy   TOTEN  =      -736.07770212 eV
  energy  without entropy=     -736.07770212  energy(sigma->0) =     -736.07770212
 Edisp (eV)   -6.63919
  in kB      -3.21227    -3.25065    -3.28532     0.01833    -0.00818     0.00945
  external pressure =       -3.25 kB  Pullay stress =        0.00 kB
 VOLUME and BASIS-vectors are now :
 -----------------------------------------------------------------------------
  energy-cutoff  :      600.00
  volume of cell :      938.46
      direct lattice vectors                 reciprocal lattice vectors
    10.614584862 -0.001207509 -0.005478140     0.094186705 -0.053903233 -0.033247464
     5.296507355  9.257727229 -0.004837848    -0.000003326  0.108003967 -0.030251309
     4.900195157  2.674044392  9.546400177     0.000054047  0.000023801  0.104717118
  length of vectors
    10.614586344 10.665764249 11.058760433     0.113499286  0.112160593  0.104717135

VASP's OUTCAR for polymorph S1, relaxed in r2SCAN+D4
  FREE ENERGIE OF THE ION-ELECTRON SYSTEM (eV)
  ---------------------------------------------------
  free  energy   TOTEN  =      -734.22931049 eV
  energy  without entropy=     -734.22931049  energy(sigma->0) =     -734.22931049
  Edisp (eV):   -4.75076
  in kB      -3.25523    -3.29279    -3.24205     0.00281     0.00416    -0.00470
  external pressure =       -3.26 kB  Pullay stress =        0.00 kB
 VOLUME and BASIS-vectors are now :
 -----------------------------------------------------------------------------
  energy-cutoff  :      600.00
  volume of cell :      945.20
      direct lattice vectors                 reciprocal lattice vectors
    10.632930805  0.000562389  0.003155619     0.094060130 -0.053812758 -0.033143848
     5.307207064  9.271829766  0.007659287     0.000003265  0.107876677 -0.030225935
     4.916895978  2.687140502  9.590963412    -0.000030950 -0.000068444  0.104299856
  length of vectors
    10.632931288 10.683320303 11.107797680     0.113320941  0.112031177  0.104299883

VASP's OUTCAR for polymorph S1, relaxed in r2SCAN+rVV10
  FREE ENERGIE OF THE ION-ELECTRON SYSTEM (eV)
  ---------------------------------------------------
  free  energy   TOTEN  =      -713.35383197 eV
  energy  without entropy=     -713.35383197  energy(sigma->0) =     -713.35383197
  in kB      -3.25739    -3.24171    -3.19972     0.04861     0.06456     0.00980
  external pressure =       -3.23 kB  Pullay stress =        0.00 kB
 VOLUME and BASIS-vectors are now :
 -----------------------------------------------------------------------------
  energy-cutoff  :      600.00
  volume of cell :      941.79
      direct lattice vectors                 reciprocal lattice vectors
    10.623561870  0.006186206 -0.034783523     0.094052486 -0.053903157 -0.033379251
     5.296563492  9.268087091 -0.042666890    -0.000162700  0.107849650 -0.030510938
     4.939312488  2.707715699  9.544857562     0.000342020  0.000285669  0.104510428
  length of vectors
    10.623620615 10.674869723 11.082997701     0.113426606  0.112082518  0.104511378

VASP's OUTCAR for polymorph F1, relaxed in r2SCAN+D3(BJ)
  FREE ENERGIE OF THE ION-ELECTRON SYSTEM (eV)
  ---------------------------------------------------
  free  energy   TOTEN  =      -368.40130677 eV
  energy  without entropy=     -368.40130677  energy(sigma->0) =     -368.40130677
 Edisp (eV)   -3.69889
  in kB      -4.31675    -4.15866    -3.79562    -0.01433    -0.05867    -0.21897
  external pressure =       -4.09 kB  Pullay stress =        0.00 kB
 VOLUME and BASIS-vectors are now :
 -----------------------------------------------------------------------------
  energy-cutoff  :      600.00
  volume of cell :      421.40
      direct lattice vectors                 reciprocal lattice vectors
     5.361825768  0.000526805  0.000809336     0.186502638  0.005792767  0.002841891
    -0.278408167  8.963020903  0.001113639    -0.000017303  0.111563769  0.042013666
    -0.031047595 -3.301993586  8.768154364    -0.000017213 -0.000014704  0.114043489
  length of vectors
     5.361825855  8.967343869  9.369346645     0.186614218  0.119212512  0.114043491

VASP's OUTCAR for polymorph F1, relaxed in r2SCAN+D4
  FREE ENERGIE OF THE ION-ELECTRON SYSTEM (eV)
  ---------------------------------------------------
  free  energy   TOTEN  =      -367.34287647 eV
  energy  without entropy=     -367.34287647  energy(sigma->0) =     -367.34287647
  Edisp (eV):   -2.61971
  in kB      -4.55847    -4.65342    -4.27110     0.03231    -0.02782    -0.21192
  external pressure =       -4.49 kB  Pullay stress =        0.00 kB
 VOLUME and BASIS-vectors are now :
 -----------------------------------------------------------------------------
  energy-cutoff  :      600.00
  volume of cell :      423.68
      direct lattice vectors                 reciprocal lattice vectors
     5.369304402  0.001122526  0.001879120     0.186241682  0.005754823  0.002797914
    -0.277801179  8.987409207  0.006151736    -0.000037918  0.111236921  0.041896917
    -0.029709429 -3.306014786  8.777490229    -0.000039845 -0.000079193  0.113897820
  length of vectors
     5.369304848  8.991703709  9.379496316     0.186351577  0.118865494  0.113897855

VASP's OUTCAR for polymorph F1, relaxed in r2SCAN+rVV10
  FREE ENERGIE OF THE ION-ELECTRON SYSTEM (eV)
  ---------------------------------------------------
  free  energy   TOTEN  =      -357.02513119 eV
  energy  without entropy=     -357.02513119  energy(sigma->0) =     -357.02513119
  in kB      -3.79387    -4.54406    -3.51601     0.05812    -0.20483    -0.28426
  external pressure =       -3.95 kB  Pullay stress =        0.00 kB
 VOLUME and BASIS-vectors are now :
 -----------------------------------------------------------------------------
  energy-cutoff  :      600.00
  volume of cell :      422.76
      direct lattice vectors                 reciprocal lattice vectors
     5.365669619 -0.009788085 -0.003756982     0.186381914  0.005469539  0.002724327
    -0.263130011  8.976340865 -0.019736506     0.000232626  0.111502553  0.041735422
    -0.031916872 -3.288290522  8.785348061     0.000080227  0.000252832  0.113920808
  length of vectors
     5.365679862  8.980218386  9.380629713     0.186482052  0.119057629  0.113921116

VASP's OUTCAR for polymorph S15, relaxed in r2SCAN+D3(BJ)
  FREE ENERGIE OF THE ION-ELECTRON SYSTEM (eV)
  ---------------------------------------------------
  free  energy   TOTEN  =      -735.75346661 eV
  energy  without entropy=     -735.75346661  energy(sigma->0) =     -735.75346661
 Edisp (eV)   -6.58899
  in kB      -3.18086    -3.07082    -3.18650    -0.03901    -0.09135    -0.01603
  external pressure =       -3.15 kB  Pullay stress =        0.00 kB
 VOLUME and BASIS-vectors are now :
 -----------------------------------------------------------------------------
  energy-cutoff  :      600.00
  volume of cell :      945.97
      direct lattice vectors                 reciprocal lattice vectors
    10.591106348  0.000174499 -0.009372489     0.094391558 -0.053300256 -0.031824201
     5.224302404  9.257506587 -0.009346055    -0.000032278  0.108003869 -0.034463753
     4.989110768  3.078297671  9.642217931     0.000091720  0.000052877  0.103646239
  length of vectors
    10.591110496 10.629903629 11.284480911     0.112975499  0.113369251  0.103646293

VASP's OUTCAR for polymorph S15, relaxed in r2SCAN+D4
  FREE ENERGIE OF THE ION-ELECTRON SYSTEM (eV)
  ---------------------------------------------------
  free  energy   TOTEN  =      -733.92305571 eV
  energy  without entropy=     -733.92305571  energy(sigma->0) =     -733.92305571
  Edisp (eV):   -4.70868
  in kB      -4.30203    -4.30581    -4.31077     0.06449    -0.01484     0.02068
  external pressure =       -4.31 kB  Pullay stress =        0.00 kB
 VOLUME and BASIS-vectors are now :
 -----------------------------------------------------------------------------
  energy-cutoff  :      600.00
  volume of cell :      954.82
      direct lattice vectors                 reciprocal lattice vectors
    10.621265654  0.002174816  0.019048753     0.094218936 -0.053228290 -0.031948953
     5.240926547  9.276014695  0.001506134     0.000039390  0.107788227 -0.034269659
     5.029839594  3.081772214  9.698867744    -0.000185054  0.000087803  0.103172889
  length of vectors
    10.621282958 10.654189878 11.351856316     0.112832595  0.113104875  0.103173092

VASP's OUTCAR for polymorph S15, relaxed in r2SCAN+rVV10
  FREE ENERGIE OF THE ION-ELECTRON SYSTEM (eV)
  ---------------------------------------------------
  free  energy   TOTEN  =      -713.02460507 eV
  energy  without entropy=     -713.02460507  energy(sigma->0) =     -713.02460507
  in kB      -2.87006    -2.78582    -2.79967     0.00666     0.02668     0.02826
  external pressure =       -2.82 kB  Pullay stress =        0.00 kB
 VOLUME and BASIS-vectors are now :
 -----------------------------------------------------------------------------
  energy-cutoff  :      600.00
  volume of cell :      948.70
      direct lattice vectors                 reciprocal lattice vectors
    10.599053703  0.010456192 -0.046464423     0.094259418 -0.053198063 -0.032188400
     5.218895430  9.266385029 -0.031803082    -0.000258008  0.107943637 -0.034563273
     5.040659389  3.098659434  9.639713136     0.000453489  0.000099705  0.103468345
  length of vectors
    10.599160706 10.635025738 11.310791603     0.112920170  0.113342468  0.103469387

VASP's OUTCAR for polymorph S3, relaxed in r2SCAN+D3(BJ)
  FREE ENERGIE OF THE ION-ELECTRON SYSTEM (eV)
  ---------------------------------------------------
  free  energy   TOTEN  =      -736.56455065 eV
  energy  without entropy=     -736.56455065  energy(sigma->0) =     -736.56455065
 Edisp (eV)   -7.38573
  in kB      -3.24507    -3.09570    -3.07860     0.03168     0.00425     0.05471
  external pressure =       -3.14 kB  Pullay stress =        0.00 kB
 VOLUME and BASIS-vectors are now :
 -----------------------------------------------------------------------------
  energy-cutoff  :      600.00
  volume of cell :      844.06
      direct lattice vectors                 reciprocal lattice vectors
     8.993008218  0.005256290 -0.002889009     0.111174087  0.041812691  0.003203630
    -3.291153065  8.750908422 -0.002526041    -0.000066342  0.114249290  0.001353750
    -0.261158282 -0.127211509 10.723176631     0.000029937  0.000038179  0.093257130
  length of vectors
     8.993010218  9.349336505 10.727110677     0.118820208  0.114257330  0.093257142

VASP's OUTCAR for polymorph S3, relaxed in r2SCAN+D4
  FREE ENERGIE OF THE ION-ELECTRON SYSTEM (eV)
  ---------------------------------------------------
  free  energy   TOTEN  =      -734.45009820 eV
  energy  without entropy=     -734.45009820  energy(sigma->0) =     -734.45009820
  Edisp (eV):   -5.21801
  in kB      -4.15142    -3.95509    -3.92568    -0.07656     0.00322     0.00483
  external pressure =       -4.01 kB  Pullay stress =        0.00 kB
 VOLUME and BASIS-vectors are now :
 -----------------------------------------------------------------------------
  energy-cutoff  :      600.00
  volume of cell :      851.31
      direct lattice vectors                 reciprocal lattice vectors
     9.036725224  0.007855434  0.005295694     0.110621509  0.041702801  0.003064468
    -3.304647889  8.765865194  0.001305756    -0.000099873  0.114041031  0.001262386
    -0.252694106 -0.119143293 10.743141567    -0.000054517 -0.000034418  0.093080978
  length of vectors
     9.036730190  9.368089025 10.746773477     0.118260867  0.114048062  0.093081000

VASP's OUTCAR for polymorph S3, relaxed in r2SCAN+rVV10
  FREE ENERGIE OF THE ION-ELECTRON SYSTEM (eV)
  ---------------------------------------------------
  free  energy   TOTEN  =      -713.81481812 eV
  energy  without entropy=     -713.81481812  energy(sigma->0) =     -713.81481812
  in kB      -2.89294    -3.14232    -3.06026     0.13234     0.02180    -0.09345
  external pressure =       -3.03 kB  Pullay stress =        0.00 kB
 VOLUME and BASIS-vectors are now :
 -----------------------------------------------------------------------------
  energy-cutoff  :      600.00
  volume of cell :      847.38
      direct lattice vectors                 reciprocal lattice vectors
     9.007749870 -0.023708611 -0.015606439     0.111129902  0.041527853  0.002934311
    -3.278609400  8.773578089  0.001255159     0.000302453  0.114091429  0.001247681
    -0.239780684 -0.116741518 10.733295364     0.000161550  0.000047040  0.093172152
  length of vectors
     9.007794590  9.366160027 10.736608065     0.118671934  0.114098652  0.093172304

VASP's OUTCAR for polymorph S4, relaxed in r2SCAN+D3(BJ)
  FREE ENERGIE OF THE ION-ELECTRON SYSTEM (eV)
  ---------------------------------------------------
  free  energy   TOTEN  =      -736.53962657 eV
  energy  without entropy=     -736.53962657  energy(sigma->0) =     -736.53962657
 Edisp (eV)   -7.38706
  in kB      -2.93734    -2.94769    -2.42155     0.01125    -0.11972     0.22055
  external pressure =       -2.77 kB  Pullay stress =        0.00 kB
 VOLUME and BASIS-vectors are now :
 -----------------------------------------------------------------------------
  energy-cutoff  :      600.00
  volume of cell :      843.91
      direct lattice vectors                 reciprocal lattice vectors
     5.367488548 -0.000251767 -0.001767765     0.186305874 -0.004843008 -0.002340574
     0.233494272  8.979766499  0.005242640     0.000000138  0.111370482 -0.015442550
     0.283096484  2.427952958 17.510212608     0.000018809 -0.000033834  0.057113917
  length of vectors
     5.367488845  8.982803205 17.680006922     0.186383507  0.112436012  0.057113930

VASP's OUTCAR for polymorph S4, relaxed in r2SCAN+D4
  FREE ENERGIE OF THE ION-ELECTRON SYSTEM (eV)
  ---------------------------------------------------
  free  energy   TOTEN  =      -734.42760141 eV
  energy  without entropy=     -734.42760141  energy(sigma->0) =     -734.42760141
  Edisp (eV):   -5.22354
  in kB      -3.75466    -3.68972    -3.26637     0.00142    -0.11853     0.17774
  external pressure =       -3.57 kB  Pullay stress =        0.00 kB
 VOLUME and BASIS-vectors are now :
 -----------------------------------------------------------------------------
  energy-cutoff  :      600.00
  volume of cell :      850.25
      direct lattice vectors                 reciprocal lattice vectors
     5.375945974 -0.002002086 -0.004068615     0.186010293 -0.004761749 -0.002256272
     0.230931824  9.017755477  0.006827717     0.000029619  0.110903269 -0.015437007
     0.275256142  2.441390460 17.540080342     0.000043136 -0.000044275  0.057017767
  length of vectors
     5.375947887  9.020714493 17.711311971     0.186084911  0.111972484  0.057017801

VASP's OUTCAR for polymorph S4, relaxed in r2SCAN+rVV10
  FREE ENERGIE OF THE ION-ELECTRON SYSTEM (eV)
  ---------------------------------------------------
  free  energy   TOTEN  =      -713.79668886 eV
  energy  without entropy=     -713.79668886  energy(sigma->0) =     -713.79668886
  in kB      -3.67276    -3.72294    -3.06132    -0.04456    -0.14248     0.20946
  external pressure =       -3.49 kB  Pullay stress =        0.00 kB
 VOLUME and BASIS-vectors are now :
 -----------------------------------------------------------------------------
  energy-cutoff  :      600.00
  volume of cell :      846.77
      direct lattice vectors                 reciprocal lattice vectors
     5.371592305  0.010430811  0.005181575     0.186175388 -0.004489871 -0.002209802
     0.216650720  8.995506570 -0.024271799    -0.000200685  0.111129178 -0.015665228
     0.267502724  2.469972385 17.518565583    -0.000055344  0.000155296  0.057061249
  length of vectors
     5.371604932  8.998147871 17.693853774     0.186242630  0.112228044  0.057061487

VASP's OUTCAR for polymorph S5, relaxed in r2SCAN+D3(BJ)
  FREE ENERGIE OF THE ION-ELECTRON SYSTEM (eV)
  ---------------------------------------------------
  free  energy   TOTEN  =      -736.54825110 eV
  energy  without entropy=     -736.54825110  energy(sigma->0) =     -736.54825110
 Edisp (eV)   -7.37238
  in kB      -4.26067    -4.25392    -4.34038    -0.02232     0.02989     0.02831
  external pressure =       -4.28 kB  Pullay stress =        0.00 kB
 VOLUME and BASIS-vectors are now :
 -----------------------------------------------------------------------------
  energy-cutoff  :      600.00
  volume of cell :      845.55
      direct lattice vectors                 reciprocal lattice vectors
    10.366195987  0.001766287 -0.004292673     0.096460284 -0.050281454 -0.037878115
     4.831549260  9.268611759  0.000352111    -0.000033910  0.107910123 -0.037486872
     5.049896129  3.058587295  8.799915109     0.000047056 -0.000028846  0.113620483
  length of vectors
    10.366197027 10.452321862 10.596929418     0.115184907  0.114235990  0.113620496

VASP's OUTCAR for polymorph S5, relaxed in r2SCAN+D4
  FREE ENERGIE OF THE ION-ELECTRON SYSTEM (eV)
  ---------------------------------------------------
  free  energy   TOTEN  =      -734.43341363 eV
  energy  without entropy=     -734.43341363  energy(sigma->0) =     -734.43341363
  Edisp (eV):   -5.22001
  in kB      -2.93743    -2.76482    -2.82190    -0.21831    -0.03634    -0.03592
  external pressure =       -2.84 kB  Pullay stress =        0.00 kB
 VOLUME and BASIS-vectors are now :
 -----------------------------------------------------------------------------
  energy-cutoff  :      600.00
  volume of cell :      851.01
      direct lattice vectors                 reciprocal lattice vectors
    10.400595959  0.012649959 -0.003591377     0.096196478 -0.050323430 -0.037837507
     4.857301086  9.286918859 -0.002493674    -0.000143955  0.107743593 -0.037386314
     5.070465256  3.065243488  8.814199423     0.000039155  0.000009978  0.113427305
  length of vectors
    10.400604272 10.480469548 10.620520092     0.114969069  0.114045776  0.113427312

VASP's OUTCAR for polymorph S5, relaxed in r2SCAN+rVV10
  FREE ENERGIE OF THE ION-ELECTRON SYSTEM (eV)
  ---------------------------------------------------
  free  energy   TOTEN  =      -713.79936849 eV
  energy  without entropy=     -713.79936849  energy(sigma->0) =     -713.79936849
  in kB      -3.59890    -3.54431    -3.60406     0.08675     0.04966    -0.00432
  external pressure =       -3.58 kB  Pullay stress =        0.00 kB
 VOLUME and BASIS-vectors are now :
 -----------------------------------------------------------------------------
  energy-cutoff  :      600.00
  volume of cell :      848.46
      direct lattice vectors                 reciprocal lattice vectors
    10.382815689 -0.030444987 -0.000626192     0.096162550 -0.050525544 -0.037882554
     4.864915402  9.262021524 -0.003854238     0.000313800  0.107787375 -0.037466534
     5.070628475  3.046808652  8.807824865     0.000006974  0.000043575  0.113516321
  length of vectors
    10.382860344 10.461952946 10.609999761     0.115044141  0.114113793  0.113516329

VASP's OUTCAR for polymorph S8, relaxed in r2SCAN+D3(BJ)
  FREE ENERGIE OF THE ION-ELECTRON SYSTEM (eV)
  ---------------------------------------------------
  free  energy   TOTEN  =      -736.56668674 eV
  energy  without entropy=     -736.56668674  energy(sigma->0) =     -736.56668674
 Edisp (eV)   -7.40691
  in kB      -3.65982    -3.67750    -3.65311    -0.00640    -0.00358    -0.02398
  external pressure =       -3.66 kB  Pullay stress =        0.00 kB
 VOLUME and BASIS-vectors are now :
 -----------------------------------------------------------------------------
  energy-cutoff  :      600.00
  volume of cell :      841.78
      direct lattice vectors                 reciprocal lattice vectors
     8.985688577  0.000002972  0.004060174     0.111285943  0.042189438  0.004692255
    -3.320615644  8.759186748 -0.001561367    -0.000000875  0.114165849  0.001852297
    -0.385153155 -0.173522728 10.694849102    -0.000042249  0.000000651  0.093501445
  length of vectors
     8.985689494  9.367488627 10.703188796     0.119107208  0.114180874  0.093501454

VASP's OUTCAR for polymorph S8, relaxed in r2SCAN+D4
  FREE ENERGIE OF THE ION-ELECTRON SYSTEM (eV)
  ---------------------------------------------------
  free  energy   TOTEN  =      -734.44489249 eV
  energy  without entropy=     -734.44489249  energy(sigma->0) =     -734.44489249
  Edisp (eV):   -5.22936
  in kB      -5.09431    -4.98334    -4.95337    -0.03197     0.03734    -0.01729
  external pressure =       -5.01 kB  Pullay stress =        0.00 kB
 VOLUME and BASIS-vectors are now :
 -----------------------------------------------------------------------------
  energy-cutoff  :      600.00
  volume of cell :      849.38
      direct lattice vectors                 reciprocal lattice vectors
     9.024215813  0.006501835  0.005704827     0.110779753  0.042009699  0.004637923
    -3.328519073  8.777025582  0.002657029    -0.000083193  0.113901724  0.001785317
    -0.384994125 -0.168314818 10.720403744    -0.000058930 -0.000050586  0.093277158
  length of vectors
     9.024219959  9.386970988 10.728634899     0.118568456  0.113915745  0.093277191

VASP's OUTCAR for polymorph S8, relaxed in r2SCAN+rVV10
  FREE ENERGIE OF THE ION-ELECTRON SYSTEM (eV)
  ---------------------------------------------------
  free  energy   TOTEN  =      -713.81293392 eV
  energy  without entropy=     -713.81293392  energy(sigma->0) =     -713.81293392
  in kB      -3.76580    -3.91203    -3.95277     0.00085    -0.02801     0.03219
  external pressure =       -3.88 kB  Pullay stress =        0.00 kB
 VOLUME and BASIS-vectors are now :
 -----------------------------------------------------------------------------
  energy-cutoff  :      600.00
  volume of cell :      845.55
      direct lattice vectors                 reciprocal lattice vectors
     9.000958066 -0.014836062 -0.012559978     0.111174792  0.041942109  0.004568837
    -3.311804870  8.778290363  0.002015886     0.000190418  0.113988821  0.001815148
    -0.375984737 -0.169894378 10.708580315     0.000130360  0.000027735  0.093388077
  length of vectors
     9.000979056  9.382240525 10.716525603     0.118911097  0.114003431  0.093388172

VASP's OUTCAR for polymorph S7, relaxed in r2SCAN+D3(BJ)
  FREE ENERGIE OF THE ION-ELECTRON SYSTEM (eV)
  ---------------------------------------------------
  free  energy   TOTEN  =      -736.58126275 eV
  energy  without entropy=     -736.58126275  energy(sigma->0) =     -736.58126275
 Edisp (eV)   -7.40879
  in kB      -3.18061    -3.14834    -3.14340     0.00727    -0.01018     0.01202
  external pressure =       -3.16 kB  Pullay stress =        0.00 kB
 VOLUME and BASIS-vectors are now :
 -----------------------------------------------------------------------------
  energy-cutoff  :      600.00
  volume of cell :      841.58
      direct lattice vectors                 reciprocal lattice vectors
     8.968979959  0.004130985  0.000705765     0.111475851  0.041695377  0.004365527
    -3.278412802  8.764785639  0.002935265    -0.000052663  0.114072701  0.001560812
    -0.364329066 -0.146623032 10.703724610    -0.000007336 -0.000034031  0.093424707
  length of vectors
     8.968980938  9.357855866 10.710926874     0.119098395  0.114083390  0.093424714

VASP's OUTCAR for polymorph S7, relaxed in r2SCAN+D4
  FREE ENERGIE OF THE ION-ELECTRON SYSTEM (eV)
  ---------------------------------------------------
  free  energy   TOTEN  =      -734.45965115 eV
  energy  without entropy=     -734.45965115  energy(sigma->0) =     -734.45965115
  Edisp (eV):   -5.23516
  in kB      -4.30759    -4.38867    -4.30957    -0.02036     0.02307    -0.00052
  external pressure =       -4.34 kB  Pullay stress =        0.00 kB
 VOLUME and BASIS-vectors are now :
 -----------------------------------------------------------------------------
  energy-cutoff  :      600.00
  volume of cell :      848.63
      direct lattice vectors                 reciprocal lattice vectors
     9.009000985  0.006186006  0.004448389     0.110969418  0.041590958  0.004297936
    -3.291053072  8.780465677  0.004250188    -0.000078933  0.113858853  0.001522983
    -0.361530831 -0.143710668 10.725131119    -0.000045995 -0.000062371  0.093236567
  length of vectors
     9.009004207  9.376973174 10.732184997     0.118585378  0.113869066  0.093236599

VASP's OUTCAR for polymorph S7, relaxed in r2SCAN+rVV10
  FREE ENERGIE OF THE ION-ELECTRON SYSTEM (eV)
  ---------------------------------------------------
  free  energy   TOTEN  =      -713.82538479 eV
  energy  without entropy=     -713.82538479  energy(sigma->0) =     -713.82538479
  in kB      -3.34773    -3.31950    -3.32724     0.02631     0.05933    -0.01411
  external pressure =       -3.33 kB  Pullay stress =        0.00 kB
 VOLUME and BASIS-vectors are now :
 -----------------------------------------------------------------------------
  energy-cutoff  :      600.00
  volume of cell :      845.00
      direct lattice vectors                 reciprocal lattice vectors
     8.987303581 -0.013430950 -0.017173271     0.111338074  0.041542521  0.004141214
    -3.276051076  8.780172796 -0.000311749     0.000173198  0.113957652  0.001515124
    -0.345587368 -0.141937215 10.715085267     0.000178449  0.000069897  0.093333050
  length of vectors
     8.987330024  9.371443063 10.721596386     0.118907937  0.113967855  0.093333247

VASP's OUTCAR for polymorph S9, relaxed in r2SCAN+D3(BJ)
  FREE ENERGIE OF THE ION-ELECTRON SYSTEM (eV)
  ---------------------------------------------------
  free  energy   TOTEN  =      -736.53807824 eV
  energy  without entropy=     -736.53807824  energy(sigma->0) =     -736.53807824
 Edisp (eV)   -7.41714
  in kB      -4.07131    -3.59735    -3.45789    -0.20683    -0.33877     0.15327
  external pressure =       -3.71 kB  Pullay stress =        0.00 kB
 VOLUME and BASIS-vectors are now :
 -----------------------------------------------------------------------------
  energy-cutoff  :      600.00
  volume of cell :      840.64
      direct lattice vectors                 reciprocal lattice vectors
     5.362907232  0.001779632  0.000626285     0.186463633  0.005838886  0.003897220
    -0.326993489 10.439954481  0.003770165    -0.000032314  0.095783208  0.004535455
    -0.291537689 -0.711029340 15.013984855    -0.000007770 -0.000024296  0.066603268
  length of vectors
     5.362907563 10.445074845 15.033638887     0.186595733  0.095890533  0.066603273

VASP's OUTCAR for polymorph S9, relaxed in r2SCAN+D4
  FREE ENERGIE OF THE ION-ELECTRON SYSTEM (eV)
  ---------------------------------------------------
  free  energy   TOTEN  =      -734.42012719 eV
  energy  without entropy=     -734.42012719  energy(sigma->0) =     -734.42012719
  Edisp (eV):   -5.24195
  in kB      -4.34881    -3.85033    -3.70615    -0.19574    -0.30449     0.15412
  external pressure =       -3.97 kB  Pullay stress =        0.00 kB
 VOLUME and BASIS-vectors are now :
 -----------------------------------------------------------------------------
  energy-cutoff  :      600.00
  volume of cell :      847.30
      direct lattice vectors                 reciprocal lattice vectors
     5.372207120  0.004479398  0.000426345     0.186138151  0.005725251  0.003882957
    -0.322301306 10.466898112  0.017241616    -0.000080002  0.095529583  0.004396779
    -0.292967334 -0.693702819 15.066871510    -0.000005176 -0.000109480  0.066365638
  length of vectors
     5.372209005 10.471873351 15.085677664     0.186266656  0.095630744  0.066365728

VASP's OUTCAR for polymorph S9, relaxed in r2SCAN+rVV10
  FREE ENERGIE OF THE ION-ELECTRON SYSTEM (eV)
  ---------------------------------------------------
  free  energy   TOTEN  =      -713.78659405 eV
  energy  without entropy=     -713.78659405  energy(sigma->0) =     -713.78659405
  in kB      -2.74968    -2.89292    -2.95583     0.03446     0.00912    -0.06101
  external pressure =       -2.87 kB  Pullay stress =        0.00 kB
 VOLUME and BASIS-vectors are now :
 -----------------------------------------------------------------------------
  energy-cutoff  :      600.00
  volume of cell :      843.29
      direct lattice vectors                 reciprocal lattice vectors
     5.364043278 -0.001903644 -0.000888917     0.186429246  0.005826574  0.003883043
    -0.326821810 10.461393915 -0.006424086     0.000034672  0.095593407  0.004507023
    -0.290876758 -0.708449373 15.028360621     0.000011042  0.000041207  0.066543014
  length of vectors
     5.364043689 10.466499721 15.047861401     0.186560689  0.095699602  0.066543027

VASP's OUTCAR for In2O3, relaxed in r2SCAN+D3(BJ)
  FREE ENERGIE OF THE ION-ELECTRON SYSTEM (eV)
  ---------------------------------------------------
  free  energy   TOTEN  =      -584.18114818 eV
  energy  without entropy=     -584.18114818  energy(sigma->0) =     -584.18114818
 Edisp (eV)   -4.15614
  in kB      -1.79696    -1.79696    -1.79696    -0.00000    -0.00000     0.00000
  external pressure =       -1.80 kB  Pullay stress =        0.00 kB
 VOLUME and BASIS-vectors are now :
 -----------------------------------------------------------------------------
  energy-cutoff  :      600.00
  volume of cell :      520.21
      direct lattice vectors                 reciprocal lattice vectors
    -5.066465000  5.066465000  5.066465000    -0.000000000  0.098688139  0.098688139
     5.066465000 -5.066465000  5.066465000     0.098688139 -0.000000000  0.098688139
     5.066465000  5.066465000 -5.066465000     0.098688139  0.098688139 -0.000000000
  length of vectors
     8.775374795  8.775374795  8.775374795     0.139566104  0.139566104  0.139566104

VASP's OUTCAR for In2O3, relaxed in r2SCAN+D4
  FREE ENERGIE OF THE ION-ELECTRON SYSTEM (eV)
  ---------------------------------------------------
  free  energy   TOTEN  =      -583.84887747 eV
  energy  without entropy=     -583.84887747  energy(sigma->0) =     -583.84887747
  Edisp (eV):   -3.82068
  in kB      -2.77102    -2.77102    -2.77102     0.00000    -0.00000     0.00000
  external pressure =       -2.77 kB  Pullay stress =        0.00 kB
 VOLUME and BASIS-vectors are now :
 -----------------------------------------------------------------------------
  energy-cutoff  :      600.00
  volume of cell :      520.63
      direct lattice vectors                 reciprocal lattice vectors
    -5.067844169  5.067844169  5.067844169     0.000000000  0.098661281  0.098661281
     5.067844169 -5.067844169  5.067844169     0.098661281 -0.000000000  0.098661281
     5.067844169  5.067844169 -5.067844169     0.098661281  0.098661281 -0.000000000
  length of vectors
     8.777763586  8.777763586  8.777763586     0.139528122  0.139528122  0.139528122

VASP's OUTCAR for In2O3, relaxed in r2SCAN+rVV10
  FREE ENERGIE OF THE ION-ELECTRON SYSTEM (eV)
  ---------------------------------------------------
  free  energy   TOTEN  =      -570.43160021 eV
  energy  without entropy=     -570.43160021  energy(sigma->0) =     -570.43160021
  in kB      -1.52803    -1.52803    -1.52803     0.00000     0.00000     0.00000
  external pressure =       -1.53 kB  Pullay stress =        0.00 kB
 VOLUME and BASIS-vectors are now :
 -----------------------------------------------------------------------------
  energy-cutoff  :      600.00
  volume of cell :      520.21
      direct lattice vectors                 reciprocal lattice vectors
    -5.066464825  5.066464825  5.066464825     0.000000000  0.098688142  0.098688142
     5.066464825 -5.066464825  5.066464825     0.098688142  0.000000000  0.098688142
     5.066464825  5.066464825 -5.066464825     0.098688142  0.098688142  0.000000000
  length of vectors
     8.775374492  8.775374492  8.775374492     0.139566109  0.139566109  0.139566109
